# A molecule's splitting by DFT for F3-1: Hf8GaMo4

Its self-consistent runs, the preliminary ones and those for corrections included. Energies and band edges depend on the cutoff and k-points, and different programs and functionals share no zero. A gap that is reported also takes in k-points off these meshes
| Program | Functional | Cutoff (eV) | Cell | Å³/atom | k-points | Energy (eV) | Band edges on its mesh (eV) | Pressure (GPa) | Largest force (eV/Å) |
| --- | --- | --- | --- | --- | --- | --- | --- | --- | --- |
| Our DFT code | r2scan | 500 | Hf8Mo4Ga1 | 19.238 | 16 | −149526.83365 |  | 1.614 | 0.0604 |
| Our DFT code | r2scan | 500 | Hf8Mo4Ga1 | 19.446 | 47 | −149526.86525 |  | −0.001 | 0.0031 |
| Our DFT code | r2scan | 500 | Hf8Mo4Ga1 | 19.446 | 113 | −149526.86186 |  | 0.027 | 0.0129 |
| Our DFT code | r2scan | 500 | Hf8Mo4Ga1 | 44.607 | 25 | −149520.73831 |  | −0.542 | 0.6872 |
| Our DFT code | r2scan | 500 | Hf8Mo4Ga1 | 44.607 | 25 | −149520.74272 |  | −0.547 | 0.6807 |
| Our DFT code | r2scan | 500 | Hf8Mo4Ga1 | 44.607 | 25 | −149520.75303 |  | −0.277 | 0.3790 |
| Our DFT code | r2scan | 500 | N2 | 975.000 | 1 | −769.62410 | −10.6329 −1.5162 | 0.000 | 0.0026 |
| Our DFT code | r2scan | 500 | Hf8Mo4Ga1N2 | 38.660 | 13 | −150293.20219 |  | 0.154 | 0.5750 |
| Our DFT code | r2scan | 500 | Hf8Mo4Ga1 | 44.607 | 13 | −149520.70625 |  | −0.256 | 0.3372 |
| Our DFT code | r2scan | 500 | Hf8Mo4Ga1N2 | 38.660 | 13 | −150293.22895 |  | 0.461 | 0.5198 |
| Our DFT code | r2scan | 500 | Hf8Mo4Ga1N2 | 38.660 | 13 | −150293.23425 |  | 0.444 | 0.5228 |
| Our DFT code | r2scan | 500 | Hf8Mo4Ga1N2 | 38.660 | 13 | −150293.23475 |  | 0.400 | 0.5364 |
| Our DFT code | r2scan | 500 | Hf8Mo4Ga1N2 | 38.660 | 13 | −150293.37553 |  | 0.821 | 1.3503 |
| Our DFT code | r2scan | 500 | Hf8Mo4Ga1N2 | 38.660 | 13 | −150290.33352 |  | −0.340 | 0.8578 |
| Our DFT code | r2scan | 500 | Hf8Mo4Ga1N2 | 38.660 | 13 | −150290.33139 |  | −0.474 | 0.4255 |
| Our DFT code | r2scan | 500 | Hf8Mo4Ga1N2 | 38.660 | 13 | −150290.31032 |  | −0.357 | 0.4339 |
| Our DFT code | r2scan | 500 | Hf8Mo4Ga1N2 | 38.660 | 13 | −150290.27723 |  | −0.375 | 0.5296 |
| Our DFT code | r2scan | 500 | Hf8Mo4Ga1N2 | 38.660 | 13 | −150290.35099 |  | −0.809 | 0.7569 |
| Our DFT code | r2scan | 500 | Hf8Mo4Ga1N2 | 38.660 | 13 | −150290.79622 |  | −0.976 | 0.7289 |
| Our DFT code | r2scan | 500 | Hf8Mo4Ga1N2 | 38.660 | 13 | −150291.26398 |  | −0.968 | 1.0017 |
| Our DFT code | r2scan | 500 | Hf8Mo4Ga1N2 | 38.660 | 13 | −150292.28752 |  | −0.799 | 1.1131 |
| Our DFT code | r2scan | 500 | Hf8Mo4Ga1N2 | 38.660 | 13 | −150292.02268 |  | 0.321 | 0.8254 |
| Our DFT code | r2scan | 500 | Hf8Mo4Ga1N2 | 38.660 | 13 | −150291.92654 |  | 0.263 | 0.8865 |
| Our DFT code | r2scan | 500 | Hf8Mo4Ga1N2 | 38.660 | 13 | −150292.57167 |  | 0.048 | 0.8617 |
| Our DFT code | r2scan | 500 | Hf8Mo4Ga1N2 | 38.660 | 13 | −150292.76697 |  | 0.180 | 0.5735 |
| Our DFT code | r2scan | 500 | Hf8Mo4Ga1N2 | 38.660 | 13 | −150292.33705 |  | 0.454 | 1.8800 |
| Our DFT code | r2scan | 500 | Hf8Mo4Ga1N2 | 38.660 | 13 | −150292.17821 |  | 0.785 | 3.1930 |
| Our DFT code | r2scan | 500 | Hf8Mo4Ga1N2 | 38.660 | 13 | −150292.22802 |  | 0.871 | 2.7471 |
| Our DFT code | r2scan | 500 | Hf8Mo4Ga1N2 | 38.660 | 13 | −150291.99772 |  | 0.824 | 1.8982 |
| Our DFT code | r2scan | 500 | Hf8Mo4Ga1N2 | 38.660 | 13 | −150291.83024 |  | 0.542 | 0.7638 |
| Our DFT code | r2scan | 500 | Hf8Mo4Ga1N2 | 38.660 | 13 | −150291.83653 |  | 0.758 | 0.5538 |
| Our DFT code | r2scan | 500 | Hf8Mo4Ga1N2 | 38.660 | 13 | −150291.86498 |  | 0.737 | 0.4835 |
| Our DFT code | r2scan | 500 | Hf8Mo4Ga1N2 | 38.660 | 13 | −150291.87676 |  | 0.874 | 0.4568 |
| Our DFT code | r2scan | 500 | Hf8Mo4Ga1N2 | 38.660 | 13 | −150291.87958 |  | 0.920 | 0.4903 |
| Our DFT code | r2scan | 500 | Hf8Mo4Ga1N2 | 38.660 | 13 | −150291.88050 |  | 0.889 | 0.4892 |
| Our DFT code | r2scan | 500 | Hf8Mo4Ga1N2 | 38.660 | 13 | −150291.88065 |  | 0.894 | 0.4912 |
| Our DFT code | r2scan | 500 | Hf8Mo4Ga1N2 | 38.660 | 13 | −150292.04253 |  | 0.983 | 1.8437 |
| Our DFT code | r2scan | 500 | Hf8Mo4Ga1N2 | 38.660 | 13 | −150290.28459 |  | −0.231 | 0.3692 |
| Our DFT code | r2scan | 500 | Hf8Mo4Ga1N2 | 38.660 | 13 | −150290.28515 |  | −0.189 | 0.3034 |
| Our DFT code | r2scan | 500 | Hf8Mo4Ga1N2 | 38.660 | 13 | −150290.28578 |  | −0.229 | 0.3178 |
| Our DFT code | r2scan | 500 | Hf8Mo4Ga1N2 | 38.660 | 13 | −150290.28799 |  | −0.283 | 0.3589 |
| Our DFT code | r2scan | 500 | Hf8Mo4Ga1N2 | 38.660 | 13 | −150290.34934 |  | −0.366 | 0.9849 |
| Our DFT code | r2scan | 500 | Hf8Mo4Ga1N2 | 38.660 | 13 | −150290.36875 |  | −0.655 | 0.5305 |
| Our DFT code | r2scan | 500 | Hf8Mo4Ga1N2 | 38.660 | 13 | −150290.46333 |  | −0.935 | 0.7040 |
| Our DFT code | r2scan | 500 | Hf8Mo4Ga1N2 | 38.660 | 13 | −150290.78604 |  | −1.307 | 0.9166 |
| Our DFT code | r2scan | 500 | Hf8Mo4Ga1N2 | 38.660 | 13 | −150290.97411 |  | −0.472 | 0.4731 |
| Our DFT code | r2scan | 500 | Hf8Mo4Ga1N2 | 38.660 | 13 | −150290.96354 |  | −0.435 | 0.4713 |
| Our DFT code | r2scan | 500 | Hf8Mo4Ga1N2 | 38.660 | 13 | −150290.99568 |  | −0.553 | 0.6557 |
| Our DFT code | r2scan | 500 | Hf8Mo4Ga1N2 | 38.660 | 13 | −150291.44400 |  | −0.858 | 1.2417 |
| Our DFT code | r2scan | 500 | Hf8Mo4Ga1N2 | 38.660 | 13 | −150291.63408 |  | −0.483 | 0.5851 |
| Our DFT code | r2scan | 500 | Hf8Mo4Ga1N2 | 38.660 | 13 | −150291.67389 |  | −0.278 | 0.5266 |
| Our DFT code | r2scan | 500 | Hf8Mo4Ga1N2 | 38.660 | 13 | −150292.47777 |  | −0.914 | 1.4017 |
| Our DFT code | r2scan | 500 | Hf8Mo4Ga1N2 | 38.660 | 13 | −150293.89990 |  | −1.278 | 1.3042 |
| Our DFT code | r2scan | 500 | Hf8Mo4Ga1N2 | 38.660 | 13 | −150294.20752 |  | −0.355 | 0.7511 |
| Our DFT code | r2scan | 500 | Hf8Mo4Ga1N2 | 38.660 | 13 | −150294.27566 |  | −0.138 | 0.6518 |
| Our DFT code | r2scan | 500 | Hf8Mo4Ga1N2 | 38.660 | 13 | −150294.28460 |  | −0.113 | 0.6444 |
| Our DFT code | r2scan | 500 | Hf8Mo4Ga1N2 | 38.660 | 13 | −150294.31494 |  | 0.092 | 0.4473 |
| Our DFT code | r2scan | 500 | Hf8Mo4Ga1N2 | 38.660 | 13 | −150295.61763 |  | 1.657 | 0.7185 |
| Our DFT code | r2scan | 500 | Hf8Mo4Ga1N2 | 38.660 | 34 | −150293.27252 |  | 0.372 | 0.5629 |
| Our DFT code | r2scan | 500 | Hf8Mo4Ga1 | 44.607 | 34 | −149520.73686 |  | −0.276 | 0.3751 |
| Our DFT code | r2scan | 500 | Hf8Mo4Ga1N2 | 38.660 | 34 | −150294.35320 |  | 0.055 | 0.4843 |
| Our DFT code | r2scan | 500 | Hf8Mo4Ga1N2 | 38.660 | 34 | −150295.63251 |  | 1.647 | 0.7469 |
